# A search under pressure: Ca2GaBr3O10

DFT here is VASP in r²SCAN+rVV10.

P1 at 5 GPa, as DFT relaxed it:
Pm; a 3.484, b 10.496, c 5.513, α 90.0, β 91.4, γ 90.0
Ca 2c 0.225 0.660 0.237
Ga 1b 0.671 0.500 0.825
Br 2c 0.556 0.189 0.724
Br 1a 0.022 0.000 0.247
O 1b 0.738 0.500 0.293
O 2c 0.222 0.121 0.105
O 2c 0.742 0.764 0.452
O 1a 0.238 0.000 0.520
O 1b 0.172 0.500 0.937
O 2c 0.711 0.311 0.923
O 1b 0.483 0.500 0.503
Ca has 9 O at 2.35–2.48 Å; Ga has 5 O at 1.83–2.06 Å; Br has 2 or 3 O at 1.66–1.76 Å; O–O contacts of 1.48 Å.

VASP's OSZICAR for P1 at 5 GPa, and the stress from its OUTCAR, to which the script adds a correction for the finite basis (the Pulay stress):
       N       E                     dE             d eps       ncg     rms          rms(c)
DAV:   1    -0.148479555839E+03   -0.14848E+03   -0.25946E+00  6776   0.161E+01    0.150E+00
DAV:   2    -0.148477513481E+03    0.20424E-02   -0.37810E-01  8576   0.547E+00    0.166E+00
DAV:   3    -0.148478221979E+03   -0.70850E-03   -0.44229E-02  8832   0.131E+00    0.175E+00
DAV:   4    -0.148478589625E+03   -0.36765E-03   -0.10109E-02  9376   0.655E-01    0.153E+00
DAV:   5    -0.148475605569E+03    0.29841E-02   -0.48661E-03  8944   0.599E-01    0.674E-01
DAV:   6    -0.148472761096E+03    0.28445E-02   -0.78142E-03  8720   0.779E-01    0.263E-01
DAV:   7    -0.148473173562E+03   -0.41247E-03   -0.26851E-03  7400   0.336E-01    0.121E-01
DAV:   8    -0.148473274405E+03   -0.10084E-03   -0.35295E-04  9416   0.117E-01    0.247E-01
DAV:   9    -0.148473289720E+03   -0.15315E-04   -0.75606E-05  7120   0.738E-02    0.238E-01
DAV:  10    -0.148473065645E+03    0.22408E-03   -0.69175E-05  8464   0.729E-02    0.524E-02
DAV:  11    -0.148472991540E+03    0.74105E-04   -0.33078E-05  7416   0.396E-02    0.447E-02
DAV:  12    -0.148472998940E+03   -0.74001E-05   -0.43044E-06  4728   0.246E-02    0.295E-02
DAV:  13    -0.148473004037E+03   -0.50966E-05   -0.27720E-06  4544   0.138E-02    0.212E-02
DAV:  14    -0.148473008132E+03   -0.40952E-05   -0.16737E-06  4560   0.127E-02
   1 F= -.14847301E+03 E0= -.14847301E+03  d E =-.135507E-12
  in kB      47.32317    47.38315    47.39666     0.00000     0.00000    -0.01168
  external pressure =       47.37 kB  Pullay stress =        0.00 kB

P2 at 5 GPa, as DFT relaxed it:
P1; a 3.474, b 5.530, c 20.991, α 89.7, β 89.8, γ 88.5
Ca 0.770 0.232 0.395
Ca 0.758 0.228 0.235
Ca 0.772 0.236 0.895
Ca 0.774 0.241 0.735
Ga 0.311 0.816 0.315
Ga 0.329 0.826 0.815
Br 0.429 0.717 0.160
Br 0.121 0.728 0.470
Br 0.968 0.243 0.065
Br 0.442 0.729 0.659
Br 0.440 0.721 0.970
Br 0.980 0.245 0.566
O 0.248 0.285 0.314
O 0.761 0.099 0.125
O 0.264 0.442 0.446
O 0.748 0.514 0.065
O 0.242 0.444 0.182
O 0.810 0.928 0.316
O 0.271 0.914 0.221
O 0.502 0.495 0.314
O 0.776 0.100 0.004
O 0.314 0.915 0.410
O 0.262 0.295 0.815
O 0.769 0.114 0.627
O 0.255 0.450 0.947
O 0.768 0.519 0.562
O 0.257 0.458 0.683
O 0.828 0.938 0.815
O 0.291 0.926 0.720
O 0.517 0.505 0.815
O 0.771 0.098 0.506
O 0.286 0.921 0.909
Ca has 9 O at 2.34–2.57 Å; Ga has 5 O at 1.83–2.07 Å; Br has 2 or 3 O at 1.66–1.77 Å; O–O contacts of 1.48 Å.

VASP's OSZICAR for P2 at 5 GPa, and the stress from its OUTCAR, to which the script adds a correction for the finite basis (the Pulay stress):
       N       E                     dE             d eps       ncg     rms          rms(c)
DAV:   1    -0.296907530081E+03   -0.29691E+03   -0.52890E+00  6448   0.171E+01    0.200E+00
DAV:   2    -0.296926814402E+03   -0.19284E-01   -0.81922E-01  7952   0.560E+00    0.208E+00
DAV:   3    -0.296929432724E+03   -0.26183E-02   -0.10872E-01  8488   0.162E+00    0.254E+00
DAV:   4    -0.296930578705E+03   -0.11460E-02   -0.14732E-02  8680   0.569E-01    0.322E+00
DAV:   5    -0.296920341672E+03    0.10237E-01   -0.56833E-02  7656   0.199E+00    0.622E-01
DAV:   6    -0.296918713671E+03    0.16280E-02   -0.19887E-02  8240   0.814E-01    0.730E-01
DAV:   7    -0.296918359238E+03    0.35443E-03   -0.59799E-03  8608   0.395E-01    0.803E-01
DAV:   8    -0.296918276390E+03    0.82848E-04   -0.11190E-03  8816   0.184E-01    0.772E-01
DAV:   9    -0.296917695226E+03    0.58116E-03   -0.57087E-04  8544   0.170E-01    0.434E-01
DAV:  10    -0.296917216709E+03    0.47852E-03   -0.68207E-04  8464   0.227E-01    0.213E-01
DAV:  11    -0.296917188615E+03    0.28094E-04   -0.19960E-04  7248   0.649E-02    0.203E-01
DAV:  12    -0.296917025138E+03    0.16348E-03   -0.54990E-05  5992   0.481E-02    0.102E-01
DAV:  13    -0.296916919648E+03    0.10549E-03   -0.25770E-05  4808   0.453E-02    0.147E-02
DAV:  14    -0.296916923563E+03   -0.39149E-05   -0.15237E-05  4200   0.247E-02
   1 F= -.29691692E+03 E0= -.29691692E+03  d E =-.696089E-21
  in kB      47.07241    47.25341    47.16036    -0.02106     0.07870     0.00939
  external pressure =       47.16 kB  Pullay stress =        0.00 kB

P3 at 5 GPa, as DFT relaxed it:
P1; a 3.466, b 5.547, c 10.490, α 89.4, β 89.4, γ 88.5
Ca 0.793 0.240 0.790
Ca 0.787 0.241 0.470
Ga 0.337 0.825 0.630
Br 0.457 0.731 0.318
Br 0.142 0.734 0.940
Br 0.999 0.250 0.131
O 0.276 0.296 0.628
O 0.788 0.116 0.254
O 0.285 0.450 0.891
O 0.785 0.523 0.123
O 0.271 0.459 0.365
O 0.836 0.939 0.631
O 0.302 0.926 0.440
O 0.529 0.506 0.628
O 0.792 0.104 0.012
O 0.337 0.922 0.820
Ca has 9 O at 2.34–2.57 Å; Ga has 5 O at 1.83–2.07 Å; Br has 2 or 3 O at 1.66–1.77 Å; O–O contacts of 1.48 Å.

VASP's OSZICAR for P3 at 5 GPa, and the stress from its OUTCAR, to which the script adds a correction for the finite basis (the Pulay stress):
       N       E                     dE             d eps       ncg     rms          rms(c)
DAV:   1    -0.148454517542E+03   -0.14845E+03   -0.25696E+00  6648   0.159E+01    0.156E+00
DAV:   2    -0.148444812578E+03    0.97050E-02   -0.39337E-01  8192   0.590E+00    0.159E+00
DAV:   3    -0.148445427342E+03   -0.61476E-03   -0.54665E-02  8360   0.150E+00    0.168E+00
DAV:   4    -0.148447659478E+03   -0.22321E-02   -0.16420E-02  9296   0.983E-01    0.142E+00
DAV:   5    -0.148445167451E+03    0.24920E-02   -0.46512E-03  8448   0.520E-01    0.834E-01
DAV:   6    -0.148441720962E+03    0.34465E-02   -0.10263E-02  8512   0.823E-01    0.135E-01
DAV:   7    -0.148442052254E+03   -0.33129E-03   -0.29981E-03  7304   0.350E-01    0.191E-01
DAV:   8    -0.148442033444E+03    0.18810E-04   -0.49956E-04  9168   0.134E-01    0.245E-01
DAV:   9    -0.148441891185E+03    0.14226E-03   -0.12319E-04  8384   0.960E-02    0.124E-01
DAV:  10    -0.148441754423E+03    0.13676E-03   -0.94026E-05  8496   0.660E-02    0.257E-02
DAV:  11    -0.148441710998E+03    0.43425E-04   -0.19869E-05  5920   0.367E-02    0.398E-02
DAV:  12    -0.148441749971E+03   -0.38973E-04   -0.36131E-06  4544   0.230E-02    0.182E-02
DAV:  13    -0.148441744759E+03    0.52118E-05   -0.23076E-06  4312   0.130E-02    0.902E-03
DAV:  14    -0.148441741818E+03    0.29406E-05   -0.13693E-06  4320   0.130E-02
   1 F= -.14844174E+03 E0= -.14844174E+03  d E =-.225833E-39
  in kB      47.44891    47.78368    47.71557    -0.11082     0.02888     0.00895
  external pressure =       47.65 kB  Pullay stress =        0.00 kB

S1 at 5 GPa, as DFT relaxed it:
P1; a 5.357, b 8.190, c 12.753, α 80.2, β 80.6, γ 71.5
Ca 0.755 0.495 0.569
Ca 0.426 0.150 0.567
Ca 0.036 0.823 0.582
Ca 0.910 0.873 0.328
Ga 0.881 0.231 0.403
Ga 0.255 0.488 0.404
Br 0.881 0.140 0.683
Br 0.521 0.801 0.679
Br 0.943 0.213 0.220
Br 0.228 0.460 0.678
Br 0.403 0.863 0.398
Br 0.272 0.582 0.220
O 0.045 0.636 0.870
O 0.654 0.465 0.833
O 0.012 0.053 0.014
O 0.843 0.620 0.084
O 0.479 0.262 0.077
O 0.500 0.792 0.930
O 0.653 0.922 0.166
O 0.319 0.106 0.820
O 0.801 0.504 0.049
O 0.880 0.002 0.967
O 0.986 0.777 0.817
O 0.820 0.351 0.879
O 0.421 0.158 0.880
O 0.456 0.925 0.130
O 0.346 0.382 0.022
O 0.338 0.731 0.985
O 0.579 0.397 0.452
O 0.990 0.658 0.464
O 0.126 0.299 0.453
O 0.804 0.033 0.464
Ca has 2 or 3 O at 2.24–2.58 Å; Ga has 3 O at 1.81–1.86 Å; Br has 0 or 9 O at 2.93–3.45 Å (uncounted ones from 3.02); O–O contacts of 1.21 Å.

VASP's OSZICAR for S1 at 5 GPa, and the stress from its OUTCAR, to which the script adds a correction for the finite basis (the Pulay stress):
       N       E                     dE             d eps       ncg     rms          rms(c)
DAV:   1     0.346037787732E+04    0.34604E+04   -0.11207E+05  9728   0.177E+03
DAV:   2     0.256236902409E+03   -0.32041E+04   -0.30716E+04 12520   0.746E+02
DAV:   3    -0.334938637656E+03   -0.59118E+03   -0.56499E+03 16080   0.317E+02
DAV:   4    -0.386818848776E+03   -0.51880E+02   -0.47435E+02 16400   0.116E+02
DAV:   5    -0.390823155371E+03   -0.40043E+01   -0.38908E+01 16480   0.260E+01
DAV:   6    -0.391173407946E+03   -0.35025E+00   -0.34597E+00 16920   0.732E+00    0.338E+01
DAV:   7    -0.305088486353E+03    0.86085E+02   -0.20394E+01 15488   0.344E+01    0.245E+01
DAV:   8    -0.299447775011E+03    0.56407E+01   -0.43274E+01 18032   0.368E+01    0.196E+01
DAV:   9    -0.300314098845E+03   -0.86632E+00   -0.69694E+00 14808   0.112E+01    0.177E+01
DAV:  10    -0.299835492692E+03    0.47861E+00   -0.51703E+00 16016   0.151E+01    0.111E+01
DAV:  11    -0.299486308368E+03    0.34918E+00   -0.35964E+00 14456   0.809E+00    0.561E+00
DAV:  12    -0.299301575901E+03    0.18473E+00   -0.48742E-01 16704   0.416E+00    0.404E+00
DAV:  13    -0.299141708665E+03    0.15987E+00   -0.51189E-01 18080   0.377E+00    0.202E+00
DAV:  14    -0.299120176714E+03    0.21532E-01   -0.77750E-02 15536   0.135E+00    0.142E+00
DAV:  15    -0.299076970500E+03    0.43206E-01   -0.90804E-02 16640   0.274E+00    0.581E-01
DAV:  16    -0.299082750183E+03   -0.57797E-02   -0.63024E-02 15512   0.100E+00    0.626E-01
DAV:  17    -0.299075308168E+03    0.74420E-02   -0.10275E-02 16352   0.605E-01    0.476E-01
DAV:  18    -0.299074679144E+03    0.62902E-03   -0.44772E-03 16352   0.496E-01    0.474E-01
DAV:  19    -0.299074226534E+03    0.45261E-03   -0.22088E-03 15408   0.225E-01    0.424E-01
DAV:  20    -0.299072672129E+03    0.15544E-02   -0.33542E-03 16104   0.316E-01    0.208E-01
DAV:  21    -0.299072437368E+03    0.23476E-03   -0.10719E-03 16520   0.155E-01    0.111E-01
DAV:  22    -0.299072345303E+03    0.92065E-04   -0.21123E-04 14400   0.781E-02    0.556E-02
DAV:  23    -0.299072314905E+03    0.30399E-04   -0.14665E-04 14392   0.704E-02    0.273E-02
DAV:  24    -0.299072310263E+03    0.46418E-05   -0.11166E-05  8384   0.207E-02
   1 F= -.29907231E+03 E0= -.29907231E+03  d E =-.231124E-16  mag=    16.0000
  in kB      47.98471    47.93359    48.01248    -0.11132     0.03546    -0.05480
  external pressure =       47.98 kB  Pullay stress =        0.00 kB

CaGa2O4 at 5 GPa, as DFT relaxed it:
Pnma; a 9.007, b 2.961, c 10.464, α 90.0, β 90.0, γ 90.0
Ca 4c 0.757 0.750 0.345
Ga 4c 0.065 0.250 0.889
Ga 4c 0.418 0.750 0.896
O 4c 0.083 0.250 0.073
O 4c 0.974 0.250 0.717
O 4c 0.381 0.250 0.022
O 4c 0.205 0.750 0.838
Ca has 8 O at 2.32–2.50 Å; Ga has 6 O at 1.93–2.03 Å.

VASP's OSZICAR for CaGa2O4 at 5 GPa, and the stress from its OUTCAR, to which the script adds a correction for the finite basis (the Pulay stress):
       N       E                     dE             d eps       ncg     rms          rms(c)
DAV:   1    -0.297080372649E+03   -0.29708E+03   -0.72133E+00  8120   0.202E+01    0.348E+00
DAV:   2    -0.297106412979E+03   -0.26040E-01   -0.11361E+00  9248   0.109E+01    0.348E+00
DAV:   3    -0.297128086380E+03   -0.21673E-01   -0.26767E-01 10600   0.323E+00    0.407E+00
DAV:   4    -0.297129528244E+03   -0.14419E-02   -0.34824E-02 10272   0.214E+00    0.658E+00
DAV:   5    -0.297126757181E+03    0.27711E-02   -0.10390E-01  9792   0.410E+00    0.104E+00
DAV:   6    -0.297126913643E+03   -0.15646E-03   -0.27338E-02 10832   0.109E+00    0.970E-01
DAV:   7    -0.297127841212E+03   -0.92757E-03   -0.10076E-02 11736   0.434E-01    0.130E+00
DAV:   8    -0.297128780461E+03   -0.93925E-03   -0.14066E-03 10128   0.208E-01    0.165E+00
DAV:   9    -0.297123676390E+03    0.51041E-02   -0.31794E-03  9880   0.992E-01    0.310E-01
DAV:  10    -0.297122880168E+03    0.79622E-03   -0.13355E-03 10600   0.400E-01    0.168E-01
DAV:  11    -0.297123220658E+03   -0.34049E-03   -0.44055E-04  9080   0.130E-01    0.182E-01
DAV:  12    -0.297123253116E+03   -0.32458E-04   -0.10859E-04  8304   0.482E-02    0.189E-01
DAV:  13    -0.297123221045E+03    0.32072E-04   -0.11337E-05  5240   0.286E-02    0.180E-01
DAV:  14    -0.297122687654E+03    0.53339E-03   -0.17432E-04  6792   0.171E-01    0.130E-01
DAV:  15    -0.297123004492E+03   -0.31684E-03   -0.16108E-04  7968   0.171E-01    0.600E-02
DAV:  16    -0.297122981039E+03    0.23452E-04   -0.32826E-05  6144   0.942E-02    0.522E-02
DAV:  17    -0.297122911832E+03    0.69207E-04   -0.32455E-05  5928   0.516E-02    0.848E-02
DAV:  18    -0.297123055951E+03   -0.14412E-03   -0.80396E-06  5136   0.299E-02    0.372E-02
DAV:  19    -0.297123216147E+03   -0.16020E-03   -0.57556E-06  5096   0.305E-02    0.455E-02
DAV:  20    -0.297123247271E+03   -0.31124E-04   -0.67409E-06  5184   0.387E-02    0.598E-02
DAV:  21    -0.297123198389E+03    0.48882E-04   -0.69624E-06  5072   0.157E-02    0.410E-02
DAV:  22    -0.297123160374E+03    0.38015E-04   -0.26595E-06  5048   0.141E-02    0.264E-02
DAV:  23    -0.297123137401E+03    0.22973E-04   -0.15499E-06  5048   0.169E-02    0.175E-02
DAV:  24    -0.297123127357E+03    0.10045E-04   -0.12605E-06  5024   0.135E-02    0.133E-02
DAV:  25    -0.297123107037E+03    0.20320E-04   -0.12134E-06  5024   0.886E-03    0.579E-03
DAV:  26    -0.297123107440E+03   -0.40307E-06   -0.81297E-07  5016   0.880E-03
   1 F= -.29712311E+03 E0= -.29712311E+03  d E =-.712678E-14
  in kB      43.90808    41.82051    44.03126     0.00000     0.00000     0.00000
  external pressure =       43.25 kB  Pullay stress =        0.00 kB

CaBr2O6 at 5 GPa, as DFT relaxed it:
Cc; a 7.001, b 11.039, c 6.929, α 90.0, β 119.8, γ 90.0
Ca 4a 0.494 0.877 0.994
Br 4a 0.409 0.193 0.950
Br 4a 0.469 0.556 0.022
O 4a 0.491 0.079 0.131
O 4a 0.327 0.878 0.212
O 4a 0.665 0.722 0.925
O 4a 0.777 0.164 0.894
O 4a 0.610 0.384 0.775
O 4a 0.837 0.945 0.063
Ca has 8 O at 2.28–2.69 Å; Br has 3 O at 1.65–1.68 Å.

VASP's OSZICAR for CaBr2O6 at 5 GPa, and the stress from its OUTCAR, to which the script adds a correction for the finite basis (the Pulay stress):
       N       E                     dE             d eps       ncg     rms          rms(c)
DAV:   1    -0.158068123541E+03   -0.15807E+03   -0.25581E+00  7656   0.167E+01    0.133E+00
DAV:   2    -0.158071534588E+03   -0.34110E-02   -0.25261E-01  9032   0.332E+00    0.992E-01
DAV:   3    -0.158071387035E+03    0.14755E-03   -0.24945E-02  8896   0.960E-01    0.708E-01
DAV:   4    -0.158072433813E+03   -0.10468E-02   -0.63852E-03  8960   0.655E-01    0.195E-01
DAV:   5    -0.158072570960E+03   -0.13715E-03   -0.10721E-03  9032   0.331E-01    0.478E-02
DAV:   6    -0.158072627507E+03   -0.56547E-04   -0.28014E-04  8904   0.911E-02    0.248E-02
DAV:   7    -0.158072647489E+03   -0.19982E-04   -0.38184E-05  6208   0.617E-02    0.117E-02
DAV:   8    -0.158072651634E+03   -0.41451E-05   -0.15583E-05  5216   0.381E-02
   1 F= -.15807265E+03 E0= -.15807265E+03  d E =-.146978E-41
  in kB      48.38752    48.35521    48.23445     0.00000     0.00000     0.05961
  external pressure =       48.33 kB  Pullay stress =        0.00 kB

CaBr2O at 5 GPa, as DFT relaxed it:
Cm; a 6.454, b 3.831, c 7.204, α 90.0, β 110.0, γ 90.0
Ca 2a 0.773 0.500 0.613
Br 2a 0.537 0.500 0.890
Br 2a 0.377 0.000 0.254
O 2a 0.579 0.000 0.515
Ca has 3 O at 2.27–2.31 Å; Br has 0 or 1 O at 1.89 Å.

VASP's OSZICAR for CaBr2O at 5 GPa, and the stress from its OUTCAR, to which the script adds a correction for the finite basis (the Pulay stress):
       N       E                     dE             d eps       ncg     rms          rms(c)
DAV:   1    -0.504158771843E+02   -0.50416E+02   -0.10033E+00  7748   0.135E+01    0.139E+00
DAV:   2    -0.503755994840E+02    0.40278E-01   -0.15024E-01  8568   0.564E+00    0.438E-01
DAV:   3    -0.503740573532E+02    0.15421E-02   -0.19484E-02  8600   0.138E+00    0.404E-01
DAV:   4    -0.503737411830E+02    0.31617E-03   -0.27880E-03  9544   0.459E-01    0.306E-01
DAV:   5    -0.503738739769E+02   -0.13279E-03   -0.98054E-04  8720   0.467E-01    0.917E-02
DAV:   6    -0.503737199210E+02    0.15406E-03   -0.43553E-04  8720   0.317E-01    0.185E-02
DAV:   7    -0.503737281912E+02   -0.82702E-05   -0.11197E-04  7316   0.736E-02    0.117E-02
DAV:   8    -0.503737286112E+02   -0.42002E-06   -0.47982E-06  6760   0.240E-02
   1 F= -.50373729E+02 E0= -.50373729E+02  d E =-.302544E-44
  in kB      48.93509    48.93108    48.68807     0.00000    -0.00000     0.07686
  external pressure =       48.85 kB  Pullay stress =        0.00 kB
